# Thermal conductivity of the lattice: YbUCr2Se6, polymorph F3

The nominal charges in YbUCr2Se6 are Yb +3, U +3, Cr +3 and Se -2.

Thermal conductivity of the lattice of polymorph F3, from three-phonon and isotope scattering in PET-OMat (phono3py, relaxation times, with the terms between branches)
Polymorph F3's values are those of ordering F3-1 (P2_1/m, 20 atoms) alone. It stands for 99% of the weight at 300 K, which is its own and that of any other orderings that weren't calculated and are assigned to it. It is periodic, so disorder among the sites isn't included.
| T (K) | Mean over directions (W/(m K)) | Share from coherence between branches |
| --- | --- | --- |
| 100 | 5.46 | 1% |
| 200 | 2.51 | 5% |
| 300 | 1.71 | 8% |
| 600 | 0.955 | 19% |
| 900 | 0.714 | 27% |

At 300 K, in W/(m K)
| Mean | Error bar | Along a | Along b | Along c | Mean with 30 nm grains |
| --- | --- | --- | --- | --- | --- |
| 1.7 | ±0.4 | 1.21 | 2.57 | 1.39 | 1.08 |

Sources of the error bar of F3, added in quadrature
| Source | Arithmetic | Change (W/(m K)) |
| --- | --- | --- |
| Mesh, carried on to an endless one | (1.708 − 1.609)/(∛(325/160) − 1) | 0.372 |
| Range of the constants | 1.856 − 1.609 | 0.247 |

Diffusivity κ/C and effusivity √(κC) of F3, from the mean conductivity and the harmonic heat capacity
| T (K) | κ (W/(m K)) | C (MJ/(m³ K)) | Diffusivity (mm²/s) | Effusivity (W √s/(m² K)) |
| --- | --- | --- | --- | --- |
| 100 | 5.46 | 1.33 | 4.10 | 2700 |
| 300 | 1.71 | 1.79 | 0.957 | 1750 |
| 600 | 0.955 | 1.84 | 0.519 | 1330 |

The modes of F3 at 300 K, with medians weighted by the heat carried as particles
| Median frequency (THz) | Speed (km/s) | Lifetime (ps) | Mean free path (nm) |
| --- | --- | --- | --- |
| 1.3 | 1.60 | 11 | 18 |

Anharmonicity of F3
| T (K) | Width ÷ frequency, capped at 100%, mean by heat capacity | Heat capacity in overdamped modes | Anharmonic share of the rms force |
| --- | --- | --- | --- |
| 100 | 0.4% | 0.0% | 16% |
| 300 | 1.2% | 0.0% | 24% |
| 600 | 2.4% | 0.0% | 32% |

Limits and warnings
The bar is the mean's alone, and covers the mesh and the range of the third-order constants, but those constants weren't tested against DFT for F3. It doesn't cover the harmonic supercell's size, four-phonon scattering, the shift of frequencies with temperature or defects, which may matter more.
In F3 a shorter range for the third-order constants changes the value by 15%, so it isn't converged in that range.
This is the lattice's part alone. If it is a metal, as in the DFT that relaxed it, the electrons carry heat too and scatter the phonons, and both are left out.
As relaxed in the potential, F3 has only the symmetry P1 within the tolerance used, so tensors' entries that DFT's P2_1/m forbids, and small differences between its equal sites, shouldn't be trusted. This potential isn't exactly invariant under rotation, so that need not be a real distortion.
The potential has no spins, so magnetic order, its heat capacity and its coupling to the lattice are left out.
No separate long-range electric term is added to the phonons, so the splitting of longitudinal from transverse optical modes is missing at Γ and rough near it.
The values are for a perfect crystal, and assume that the phase survives at each temperature.

Potential
The potential here is PET-OMat (pet-omat-s v1.0.0), an open one that learned PBE and covers these elements. It has no spin–orbit coupling, and no bar covers that. U is given a mass of 238.03, and the heat and damage of radioactive decay are left out.

Wall time and hardware
The test of anharmonicity, the third-order constants and phono3py's three runs, in PET-OMat, for F3 (20 atoms in the cell): 866 s on 60 CPU cores, of which the potential used 32.


